# Phonons of PoGe2O6 in DFT: PoGeO3

Calculated with VASP (r²SCAN+rVV10) and phonopy.

## The displacements

| Run | Atom | Displacement (Å) | Energy above the undisplaced cell (meV) | Restoring force over displacement (eV/Å²) | Electronic steps |
| --- | --- | --- | --- | --- | --- |
| 1 | Ge 1 | 0.0072 −0.0125 −0.0138 | 6.26 | 24.742 | 28 |
| 2 | Po 17 | 0.0072 −0.0125 −0.0138 | 3.17 | 14.318 | 11 |
| 3 | O 25 | −0.0200 0.0000 0.0000 | 4.86 | 15.672 | 13 |
| 4 | O 25 | 0.0000 0.0000 −0.0200 | 4.60 | 14.418 | 14 |
| 5 | O 25 | 0.0200 0.0000 0.0000 | 4.28 | 16.342 | 22 |
| 6 | O 25 | 0.0000 0.0000 0.0200 | 1.62 | 14.043 | 14 |
| 7 | Ge 1 | −0.0072 0.0125 0.0138 | 6.19 | 24.785 | 18 |
| 8 | Po 17 | −0.0072 0.0125 0.0138 | 3.16 | 14.300 | 13 |

## The run that the report quotes

```
DAV:  22    -0.108005058999E+04    0.30332E-02   -0.88197E-03  1328   0.722E-01    0.108E+00
DAV:  23    -0.108005065359E+04   -0.63602E-04   -0.13823E-03  1200   0.188E-01    0.878E-01
DAV:  24    -0.108005081718E+04   -0.16358E-03   -0.99806E-05   696   0.690E-02    0.803E-01
DAV:  25    -0.108005076217E+04    0.55010E-04   -0.30533E-04  1048   0.970E-02    0.619E-01
DAV:  26    -0.108005051649E+04    0.24568E-03   -0.76856E-04  1296   0.161E-01    0.283E-01
DAV:  27    -0.108005055042E+04   -0.33932E-04   -0.81538E-05   624   0.359E-02    0.248E-01
DAV:  28    -0.108005053787E+04    0.12550E-04   -0.97216E-05   824   0.585E-02
   1 F= -.10800505E+04 E0= -.10800505E+04  d E =-.349481E-67
```

```
  FREE ENERGIE OF THE ION-ELECTRON SYSTEM (eV)
  ---------------------------------------------------
  free  energy   TOTEN  =     -1080.05053787 eV

  energy  without entropy=    -1080.05053787  energy(sigma->0) =    -1080.05053787
 POSITION                                       TOTAL-FORCE (eV/Angst)
 -----------------------------------------------------------------------------------
      3.39982     -5.88866     -6.08136         0.076823     -0.058461     -0.000106
      3.39982     -5.88866     -1.33422         0.023111     -0.038256      0.077460
     -1.56992     -5.88866     -6.08136         0.010627     -0.043931      0.055317
     -1.56992     -5.88866     -1.33422         0.014409     -0.032671      0.078064
      0.91495     -1.58474     -6.08136         0.016633     -0.028408      0.070311
      0.91495     -1.58474     -1.33422         0.010303     -0.020163      0.085694
     -4.05479     -1.58474     -6.08136         0.023348     -0.018602      0.070736
     -4.05479     -1.58474     -1.33422         0.020341     -0.031275      0.074804
     -3.39982     -5.88866     -8.16005         0.057373     -0.075569     -0.138128
     -3.39982     -5.88866     -3.41292        -0.021493     -0.042577     -0.063281
      1.56992     -5.88866     -8.16005        -0.019596     -0.040726     -0.080358
      1.56992     -5.88866     -3.41292        -0.021925     -0.039870     -0.063444
     -5.88469     -1.58474     -8.16005        -0.020957     -0.026238     -0.076368
     -5.88469     -1.58474     -3.41292        -0.020744     -0.031802     -0.068425
     -0.91495     -1.58474     -8.16005        -0.016233     -0.025799     -0.078479
     -0.91495     -1.58474     -3.41292        -0.018668     -0.028027     -0.070835
     -8.10958      0.00000     -8.16005         0.031248      0.016130     -0.075468
     -8.10958      0.00000     -3.41292         0.037011      0.002204     -0.070215
     -3.13984      0.00000     -8.16005         0.051389      0.009566     -0.071865
     -3.13984      0.00000     -3.41292         0.041763     -0.001215     -0.067729
     -5.62471     -4.30392     -8.16005         0.048366     -0.044085     -0.093067
     -5.62471     -4.30392     -3.41292         0.042166      0.000623     -0.058567
     -0.65497     -4.30392     -8.16005         0.031061     -0.001288     -0.077827
     -0.65497     -4.30392     -3.41292         0.053848      0.002003     -0.054930
     -4.05479     -7.02310     -6.08136         0.052592      0.004040      0.049777
     -4.05479     -7.02310     -1.33422         0.017349      0.031618      0.084200
      0.91495     -7.02310     -6.08136         0.004809      0.028094      0.070851
      0.91495     -7.02310     -1.33422         0.019084      0.031128      0.074685
     -6.53966     -2.71918     -6.08136         0.009540      0.048541      0.067023
     -6.53966     -2.71918     -1.33422         0.018588      0.036806      0.072338
     -1.56992     -2.71918     -6.08136         0.024499      0.040252      0.064606
     -1.56992     -2.71918     -1.33422         0.010262      0.022086      0.087460
      4.05479     -7.02310     -8.16005        -0.032625     -0.035352     -0.147800
      4.05479     -7.02310     -3.41292        -0.017833      0.028591     -0.064881
     -0.91495     -7.02310     -8.16005        -0.034979      0.038107     -0.071887
     -0.91495     -7.02310     -3.41292        -0.022568      0.034447     -0.067623
      1.56992     -2.71918     -8.16005        -0.023108      0.039127     -0.072187
      1.56992     -2.71918     -3.41292        -0.027125      0.048719     -0.056698
     -3.39982     -2.71918     -8.16005        -0.006563      0.036513     -0.086955
     -3.39982     -2.71918     -3.41292        -0.018290      0.038895     -0.064354
     -6.79964      0.00000     -6.08136        -0.045551      0.004899      0.066298
     -6.79964      0.00000     -1.33422        -0.040783      0.002001      0.074332
     -1.82990      0.00000     -6.08136        -0.033519     -0.003658      0.062599
     -1.82990      0.00000     -1.33422        -0.033065     -0.001210      0.079127
     -4.31477     -4.30392     -6.08136        -0.034789     -0.075895      0.012198
     -4.31477     -4.30392     -1.33422        -0.031075     -0.002861      0.079092
      0.65497     -4.30392     -6.08136        -0.048436      0.000978      0.064236
      0.65497     -4.30392     -1.33422        -0.045325      0.002060      0.071785
     -4.96251     -5.75108     -7.13452        -0.199178      0.356851      0.288602
     -4.96974     -5.73856     -2.37357        -0.005108      0.008372     -0.020359
     -0.00000     -5.73856     -7.12071         0.013403      0.001497      0.012394
     -0.00000     -5.73856     -2.37357         0.005937      0.008900     -0.009673
     -7.45461     -1.43464     -7.12071         0.011581     -0.020426      0.014739
     -7.45461     -1.43464     -2.37357         0.005000     -0.008981     -0.008572
     -2.48487     -1.43464     -7.12071        -0.008284     -0.011396      0.012340
     -2.48487     -1.43464     -2.37357        -0.011277     -0.000971     -0.009651
     -2.48487     -7.17320     -7.12071         0.076328     -0.045429      0.040323
     -2.48487     -7.17320     -2.37357         0.004706      0.003817     -0.010970
      2.48487     -7.17320     -7.12071        -0.027346      0.047591      0.069933
      2.48487     -7.17320     -2.37357        -0.004794      0.007994     -0.011774
     -4.96974     -2.86928     -7.12071         0.001521     -0.087525      0.039415
     -4.96974     -2.86928     -2.37357        -0.005690     -0.002174     -0.010884
     -0.00000     -2.86928     -7.12071         0.002945     -0.005384      0.012019
     -0.00000     -2.86928     -2.37357         0.009661     -0.017114     -0.012824
      0.00000      0.00000      0.00000         0.008743     -0.051690     -0.045233
      0.00000      0.00000     -4.74714        -0.012047     -0.008091      0.014153
     -4.96974      0.00000      0.00000        -0.000881     -0.004550     -0.005232
     -4.96974      0.00000     -4.74714         0.005074     -0.002215     -0.004744
      2.48487     -4.30392      0.00000         0.012818      0.007349      0.014494
      2.48487     -4.30392     -4.74714         0.040345     -0.034256     -0.045202
     -2.48487     -4.30392      0.00000         0.021668      0.051316     -0.037276
     -2.48487     -4.30392     -4.74714        -0.056421      0.007023     -0.037536
 -----------------------------------------------------------------------------------
    total drift:                                0.020460     -0.014475     -0.016890
```

## Frequencies at the wave vectors that the supercell holds, in THz

(0.500, 0.500, 0.000): 1.47 2.94 3.22 3.37 4.77 5.16 7.12 7.20 7.42 7.50 8.32 9.38 10.21 11.56 11.94 12.90 12.94 14.47 14.78 17.20 17.24 17.73 17.75 17.91 20.76 21.44 22.21

(0.000, 0.500, 0.500): 2.50 2.84 3.14 3.49 4.30 5.44 6.80 7.34 7.95 9.07 9.22 9.62 9.73 10.49 12.04 12.86 13.93 14.57 15.84 16.82 17.33 17.43 18.36 19.67 20.93 21.43 21.60

(0.500, 0.000, 0.000): 2.85 2.85 4.05 4.05 5.15 5.29 5.75 6.47 6.47 9.97 10.32 10.32 10.80 10.80 11.48 13.72 13.72 15.94 15.94 16.62 16.62 18.23 19.55 19.55 19.61 21.78 21.87

Further known sources of error: the mesh of k-points or wave vectors.
